# Inelastic neutron scattering: CeV3SbF20, polymorph S17

The nominal charges in CeV3SbF20 are Ce +3, V +4, Sb +5 and F -1.

Inelastic neutron scattering of polymorph S17: peaks of a powder's coherent one-phonon spectrum at 20 K, from the learned potential's phonons, averaged over Q from 2 to 10 1/Å
A peak is a bin, 1.29 meV wide, that stands over three combined standard errors above the dip between it and any higher one. The search starts after the first bin that lies wholly above 0.1 THz, and at most the ten highest are listed. The spectrum is highest at 1.9 meV, with S = 0.2241 ±0.0058, but that bin doesn't pass this test, so the table omits it.
| Energy (meV) | THz | S (fm² per meV and atom) | Standard error of S over ten batches of directions |
| --- | --- | --- | --- |
| 7.1 | 1.72 | 0.1684 | ±0.0016 |
| 9.7 | 2.34 | 0.1731 | ±0.0016 |
| 21.3 | 5.15 | 0.0796 | ±0.0014 |
| 25.2 | 6.09 | 0.0631 | ±0.0008 |
| 27.8 | 6.72 | 0.0580 | ±0.0005 |
| 32.9 | 7.97 | 0.0662 | ±0.0005 |
| 38.1 | 9.21 | 0.0439 | ±0.0004 |
| 42.0 | 10.15 | 0.0334 | ±0.0003 |
| 47.2 | 11.40 | 0.0231 | ±0.0002 |
| 63.9 | 15.46 | 0.0208 | ±0.0003 |

Limits and warnings
The bars cover the sampling alone. Incoherent scattering, absorption, scattering by several phonons and the modes' widths are left out, as is which Q and E an instrument can reach.
With the force constants interpolated between the supercell's own wave vectors, S17 has imaginary modes down to 0.49i THz, which are left out of any sum that meets them. At q = (1/2, −1/2, 1/2) in the conventional cell's reciprocal axes, interpolation gives 0.49i THz, and a supercell that holds that wave vector gives 0.39i THz. So the structure may distort when cold, and values that hang on the lowest modes are unsure.
In S17 56% of the rms force at 600 K isn't harmonic, so its values at that temperature and above are rough.
For F in S17 41% of the rms force isn't harmonic at 300 K, so that element's motion is rough from there.
No separate long-range electric term is added to the phonons, so the splitting of longitudinal from transverse optical modes is missing at Γ and rough near it.
The potential has no spins, and magnetic scattering is left out.

Wall time and hardware
The phonons, the pair distributions and the neutron spectra together, in the learned potential, for S17 (50 atoms in the cell): 38 s on one H100 and 20 CPU cores, both shared with up to five other calculations.
